# Tests for magnetic moments: Er3Bi8Sb

Er3Bi8Sb is treated as an alloy, with no charges.

Our DFT code, spin-polarised r²SCAN+U with U in eV of Er 4.83 (matched to HSE06), polymorph F2 (state F2-1), seeded moments: free atoms (some lines and columns)
Crystal: 24 atoms, lattice volume = 736.313 Å³
Starting moments: Σ|m| = 18 μB on 6 of 24 sites
SCF iter   1: F=-282732.223007 eV  dr2=1.44e3  M=1.268 μB ∫|m|=2.100 μB
SCF iter   2: F=-278970.109771 eV  dr2=4.46e3  M=24.766 μB ∫|m|=26.517 μB
SCF iter  27: F=-283489.445009 eV  dr2=6.38e2  M=-1.500 μB ∫|m|=4.034 μB
SCF iter  53: F=-284182.285617 eV  dr2=3.05e-6  M=18.247 μB ∫|m|=19.036 μB
SCF converged after 53 iterations
Magnetization: 18.2473 μB (210.1236 up, 191.8764 down)
Absolute magnetization: 19.0197 μB (∫|ρ↑−ρ↓|, with the PAW one-centre terms)
E sigma→0 (E₀):  -284182.268794 eV

Our DFT code, spin-polarised r²SCAN+U with U in eV of Er 4.83 (matched to HSE06), polymorph F2 (state F2-1), seeded moments: nominal charges (some lines and columns)
Crystal: 24 atoms, lattice volume = 736.313 Å³
Starting moments: Σ|m| = 17.1 μB on 6 of 24 sites
SCF iter   1: dr2=1.52e3  M=7.617 μB ∫|m|=8.310 μB
SCF iter   2: dr2=5.34e3  M=9.938 μB ∫|m|=10.607 μB
SCF iter  11: F=-284179.760449 eV  dr2=1.06e0  M=18.175 μB ∫|m|=18.942 μB
SCF iter  21: F=-284180.377137 eV  dr2=2.66e-6  M=18.235 μB ∫|m|=19.005 μB
SCF converged after 21 iterations
Magnetization: 18.2347 μB (210.1174 up, 191.8826 down)
Absolute magnetization: 18.9800 μB (∫|ρ↑−ρ↓|, with the PAW one-centre terms)
E sigma→0 (E₀):  -284180.359522 eV

Our DFT code, spin-polarised r²SCAN+U with U in eV of Er 4.83 (matched to HSE06), polymorph F2 (state F2-1), seeded moments: last state (some lines and columns)
Crystal: 24 atoms, lattice volume = 736.313 Å³
Starting moments: Σ|m| = 17.74 μB on 6 of 24 sites
SCF iter   1: dr2=1.52e3  M=7.765 μB ∫|m|=8.503 μB
SCF iter   2: dr2=5.56e3  M=9.518 μB ∫|m|=10.231 μB
SCF iter  10: F=-284182.183098 eV  dr2=1.81e-1  M=18.224 μB ∫|m|=18.983 μB
SCF iter  18: F=-284182.288711 eV  dr2=5.76e-6  M=18.242 μB ∫|m|=19.038 μB
SCF converged after 18 iterations
Magnetization: 18.2418 μB (210.1209 up, 191.8791 down)
Absolute magnetization: 19.0217 μB (∫|ρ↑−ρ↓|, with the PAW one-centre terms)
E sigma→0 (E₀):  -284182.271853 eV
